# Ion migration: Fe2CN2O, polymorph S8

The nominal charges in Fe2CN2O are Fe +2, C +4, N -3 and O -2.

Barriers to a vacancy's hops by the climbing-image nudged elastic band, in a learned interatomic potential that is given the cell's charge. It asks whether any ion moves easily enough to conduct. Only single vacancies are followed. Interstitials, the cost of making a vacancy, its trapping by dopants, grain boundaries and electronic conduction are left out, and the nuclei are classical. In the r²SCAN+rVV10 relaxation this structure had no gap, though another spin order or a hybrid functional may open one. In a true metal the charges are only nominal, and a real vacancy would be screened. No run with vacancies was made. No barrier was checked in DFT.

## The cell

The hops below are between the numbered atoms of the cell as the potential relaxed it.

Relaxed again in the learned potential, the cell has 48 atoms, with a = 3.098, b = 5.493 and c = 28.834 Å, α = 88.9°, β = 87.0° and γ = 89.8°. Its volume is 10.205 Å³ per atom, 2.4% more than in r²SCAN+rVV10. This is the smallest cell with its shortest edges, and all directions below refer to it.

| Atom | Element | x | y | z |
| --- | --- | --- | --- | --- |
| 1 | C | 0.9574 | 0.6333 | 0.9087 |
| 2 | C | 0.1455 | 0.6428 | 0.5798 |
| 3 | C | 0.7204 | 0.8176 | 0.4137 |
| 4 | C | 0.8819 | 0.8271 | 0.0808 |
| 5 | C | 0.4643 | 0.1351 | 0.9130 |
| 6 | C | 0.6244 | 0.1423 | 0.5799 |
| 7 | C | 0.2207 | 0.3173 | 0.4140 |
| 8 | C | 0.3711 | 0.3275 | 0.0851 |
| 9 | N | 0.1516 | 0.6485 | 0.5374 |
| 10 | N | 0.1379 | 0.6383 | 0.6225 |
| 11 | N | 0.9695 | 0.6239 | 0.8658 |
| 12 | N | 0.9468 | 0.6432 | 0.9511 |
| 13 | N | 0.9033 | 0.8334 | 0.0379 |
| 14 | N | 0.8610 | 0.8274 | 0.1236 |
| 15 | N | 0.7468 | 0.8197 | 0.3709 |
| 16 | N | 0.6915 | 0.8143 | 0.4561 |
| 17 | N | 0.6548 | 0.1481 | 0.5374 |
| 18 | N | 0.5954 | 0.1378 | 0.6226 |
| 19 | N | 0.4876 | 0.1348 | 0.8702 |
| 20 | N | 0.4409 | 0.1278 | 0.9558 |
| 21 | N | 0.3995 | 0.3178 | 0.0427 |
| 22 | N | 0.3428 | 0.3371 | 0.1280 |
| 23 | N | 0.2449 | 0.3195 | 0.3712 |
| 24 | N | 0.1938 | 0.3142 | 0.4564 |
| 25 | O | 0.5028 | 0.4801 | 0.7857 |
| 26 | O | 0.6210 | 0.8076 | 0.7044 |
| 27 | O | 0.2396 | 0.6544 | 0.2900 |
| 28 | O | 0.3580 | 0.9732 | 0.2063 |
| 29 | O | 0.0748 | 0.9850 | 0.7870 |
| 30 | O | 0.0343 | 0.3057 | 0.7038 |
| 31 | O | 0.7295 | 0.1545 | 0.2893 |
| 32 | O | 0.8335 | 0.4804 | 0.2082 |
| 33 | Fe | 0.6034 | 0.4689 | 0.6606 |
| 34 | Fe | 0.0576 | 0.6397 | 0.7456 |
| 35 | Fe | 0.4269 | 0.7878 | 0.9892 |
| 36 | Fe | 0.5042 | 0.8095 | 0.8293 |
| 37 | Fe | 0.3394 | 0.6602 | 0.1649 |
| 38 | Fe | 0.7976 | 0.8171 | 0.2495 |
| 39 | Fe | 0.6752 | 0.4812 | 0.4968 |
| 40 | Fe | 0.2556 | 0.9902 | 0.3327 |
| 41 | Fe | 0.0937 | 0.9679 | 0.6607 |
| 42 | Fe | 0.5558 | 0.1441 | 0.7449 |
| 43 | Fe | 0.9175 | 0.1735 | 0.0046 |
| 44 | Fe | 0.9949 | 0.3006 | 0.8286 |
| 45 | Fe | 0.8356 | 0.1522 | 0.1651 |
| 46 | Fe | 0.2850 | 0.3201 | 0.2478 |
| 47 | Fe | 0.1727 | 0.9809 | 0.4967 |
| 48 | Fe | 0.7560 | 0.4884 | 0.3328 |

For O, 24 distinct hops of 2.90 to 3.10 Å were tried. No band converged in three tries of up to 400 steps, so there is no barrier to give.

With no vacancies put in, the molecular dynamics of the perfect crystal resolved a D for O at 1650 K. At 1650 K it was 5.4 × 10⁻⁶ cm²/s, with 35 of 64 atoms beyond 2 Å and 8 beyond 6 Å. Of the other atoms 23% went beyond 2 Å, so this may be a part of the box that slid, and not this ion's own motion.

For Fe, 53 distinct hops of 2.67 to 4.72 Å were tried. No band converged in three tries of up to 400 steps, so there is no barrier to give.

With no vacancies put in, the molecular dynamics of the perfect crystal resolved a D for Fe at 1300 and 1650 K (only as an upper limit at 1300 K). At 1650 K it was 5.7 × 10⁻⁶ cm²/s, with 71 of 128 atoms beyond 2 Å and 13 beyond 6 Å. Of the other atoms 14% went beyond 2 Å, so this may be a part of the box that slid, and not this ion's own motion.

For N, 48 distinct hops of 2.45 to 3.15 Å were tried. No band converged in three tries of up to 400 steps, so there is no barrier to give.

With no vacancies put in, no diffusion of N through the framework was resolved in 40 ps at up to 1650 K.

In the bands of O the potential warned, for 100% of the configurations, that its answers are less reliable.

In the bands of Fe and N taken together the potential warned, for 100% of the configurations, that its answers are less reliable.
